# Phonons of Ca2GaBrO3 in DFT: Ca2GaBr3O10

Calculated with VASP (r²SCAN+rVV10) and phonopy.

## The displacements

| Run | Atom | Displacement (Å) | Energy above the undisplaced cell (meV) | Restoring force over displacement (eV/Å²) | Electronic steps |
| --- | --- | --- | --- | --- | --- |
| 1 | O 1 | −0.0000 0.0131 0.0151 | 4.80 | 19.487 | 35 |
| 2 | O 1 | 0.0113 0.0065 −0.0151 | 4.19 | 13.127 | 29 |
| 3 | O 1 | −0.0113 0.0065 −0.0151 | 3.71 | 10.156 | 50 |
| 4 | O 5 | 0.0113 0.0065 −0.0151 | 3.17 | 10.417 | 25 |
| 5 | O 5 | −0.0000 0.0131 0.0151 | 4.26 | 15.123 | 27 |
| 6 | Ca 37 | −0.0000 0.0131 0.0151 | 2.23 | 8.301 | 41 |
| 7 | Ca 37 | 0.0113 0.0065 −0.0151 | 2.59 | 7.100 | 27 |
| 8 | Ca 37 | −0.0113 0.0065 −0.0151 | 2.69 | 7.904 | 24 |
| 9 | Ga 61 | −0.0000 0.0131 0.0151 | 6.21 | 26.921 | 25 |
| 10 | Ga 61 | −0.0113 0.0065 −0.0151 | 6.77 | 28.745 | 20 |
| 11 | Br 73 | −0.0000 0.0131 0.0151 | 1.92 | 3.559 | 22 |
| 12 | Br 77 | −0.0000 0.0131 0.0151 | 2.16 | 3.520 | 62 |
| 13 | O 1 | 0.0000 −0.0131 −0.0151 | 5.27 | 18.515 | 25 |
| 14 | O 1 | −0.0113 −0.0065 0.0151 | 3.64 | 13.660 | 32 |
| 15 | O 1 | 0.0113 −0.0065 0.0151 | 2.87 | 10.269 | 26 |
| 16 | O 5 | −0.0113 −0.0065 0.0151 | 3.47 | 10.469 | 26 |
| 17 | Ca 37 | 0.0000 −0.0131 −0.0151 | 2.77 | 8.061 | 40 |
| 18 | Ca 37 | −0.0113 −0.0065 0.0151 | 2.75 | 7.302 | 23 |
| 19 | Ca 37 | 0.0113 −0.0065 0.0151 | 2.96 | 8.146 | 23 |
| 20 | Ga 61 | 0.0000 −0.0131 −0.0151 | 6.59 | 24.783 | 28 |
| 21 | Br 77 | 0.0000 −0.0131 −0.0151 | 1.89 | 3.498 | 43 |
| 22 | O 5 | 0.0000 −0.0131 −0.0151 | 4.21 | 15.062 | 29 |
| 23 | Ga 61 | 0.0113 −0.0065 0.0151 | 6.97 | 28.744 | 25 |
| 24 | Br 73 | 0.0000 −0.0131 −0.0151 | 1.95 | 3.559 | 49 |

Beyond their steps' own cost, the displaced supercells lie about 1.2 meV above the undisplaced one, or 0.015 meV/atom. The energies that are counted from it include that offset.

## The run that the report quotes

```
DAV:  19    -0.100322002347E+04   -0.18516E-04   -0.35434E-06   680   0.871E-03    0.289E-02
DAV:  20    -0.100322002990E+04   -0.64285E-05   -0.25766E-06   664   0.733E-03    0.329E-02
DAV:  21    -0.100322002184E+04    0.80548E-05   -0.19767E-06   664   0.645E-03    0.306E-02
DAV:  22    -0.100322000073E+04    0.21111E-04   -0.12736E-06   664   0.578E-03    0.213E-02
DAV:  23    -0.100321998498E+04    0.15748E-04   -0.73599E-07   664   0.429E-03    0.133E-02
DAV:  24    -0.100321997701E+04    0.79718E-05   -0.45510E-07   664   0.318E-03    0.897E-03
DAV:  25    -0.100321997464E+04    0.23723E-05   -0.31955E-07   664   0.273E-03
   1 F= -.10032200E+04 E0= -.10032200E+04  d E =-.378046E-27
```

```
  FREE ENERGIE OF THE ION-ELECTRON SYSTEM (eV)
  ---------------------------------------------------
  free  energy   TOTEN  =     -1003.21997464 eV

  energy  without entropy=    -1003.21997464  energy(sigma->0) =    -1003.21997464
 POSITION                                       TOTAL-FORCE (eV/Angst)
 -----------------------------------------------------------------------------------
     -5.57282      5.76212     -6.28540         0.002162     -0.015639      0.016889
     -2.19944     11.60499     -6.28540         0.004465     -0.000018      0.027922
     -2.19944      7.70974      2.71261         0.001503      0.000900      0.025194
      1.17395      5.76212     -6.28540         0.005014     -0.004494      0.023483
     -4.88220      7.79049     -4.49900        -0.033849      0.094212      0.027086
     -1.50881      5.84287    -13.49701         0.008284     -0.002874      0.000540
     -1.50881      1.94762     -4.49900         0.012678     -0.001936      0.001437
      1.86457      7.79049     -4.49900         0.010445      0.000693      0.000276
     -5.57282      9.81887     -2.71261         0.029952      0.074696      0.210998
     -2.19944      7.87125    -11.71062         0.002841      0.001149     -0.024114
     -2.19944      3.97600     -2.71261         0.004875      0.001710     -0.023957
      1.17395      9.81887     -2.71261         0.004232      0.004823     -0.023115
      1.16965      5.92610      2.71261        -0.018221      0.000821      0.192818
      4.54303      3.97848     -6.28540         0.000090      0.002608      0.023391
     -2.20373      3.97848     -6.28540         0.001694      0.003225      0.023272
      1.16965      9.82135     -6.28540         0.001164      0.006675      0.023303
      5.81448      6.17573     -4.49900        -0.014093     -0.012397      0.002268
      2.44110      8.12335      4.49900        -0.016830     -0.023096      0.013325
      2.44110     12.01860     -4.49900        -0.004463     -0.009267      0.001194
     -0.93228      6.17573     -4.49900        -0.003518     -0.010252      0.001198
      4.40317      7.79298     -2.71261        -0.003063      0.006448     -0.020476
      1.02979      1.95011     -2.71261        -0.002833     -0.007374     -0.024902
      1.02979      5.84536    -11.71062        -0.006045      0.000429     -0.023661
     -2.34360      7.79298     -2.71261        -0.004641      0.005564     -0.017715
      4.40317      7.78801     -6.28540        -0.008107     -0.000626      0.026478
      1.02979      9.73563      2.71261        -0.003908     -0.001080      0.028348
      1.02979     13.63088     -6.28540        -0.005962     -0.002579      0.022300
     -2.34360      7.78801     -6.28540         0.005559     -0.002437      0.021907
     -0.93228      5.51001      4.49900        -0.003235      0.031938      0.026387
      2.44110      3.56239     -4.49900        -0.006677      0.005077      0.000541
     -4.30567      3.56239     -4.49900        -0.004541      0.006206     -0.000126
     -0.93228      9.40526     -4.49900        -0.004175      0.011999      0.001587
      1.16965      9.65489    -11.71062        -0.000736     -0.010889     -0.011410
     -2.20373     11.60251     -2.71261        -0.007502     -0.006079     -0.023990
      4.54303     11.60251     -2.71261         0.007336     -0.008284     -0.020750
      1.16965      5.75964     -2.71261         0.001915     -0.006127     -0.023906
     -1.12466      5.83763      2.16179         0.022552     -0.007099      0.006448
      2.24873      3.89001     -6.83622        -0.002053      0.001859     -0.005775
     -4.49804      3.89001     -6.83622        -0.003269      0.005553     -0.001497
     -1.12466      9.73288     -6.83622        -0.005535     -0.003810     -0.004177
     -4.50229      7.78771     -2.16179         0.013017     -0.031510     -0.004300
     -1.12890      5.84008    -11.15980         0.002891      0.001046      0.006802
     -1.12890      1.94483     -2.16179        -0.001865      0.003690      0.007620
      2.24448      7.78771     -2.16179         0.000676     -0.002889      0.006235
     -4.50229      7.79328     -6.83622        -0.020844      0.024619      0.031100
     -1.12890     13.63616     -6.83622         0.000897      0.002218     -0.004089
     -1.12890      9.74091      2.16179         0.002228      0.000725     -0.005279
      2.24448      7.79328     -6.83622         0.002362      0.001952     -0.004853
     -1.12466      9.74336    -11.15980        -0.000944     -0.001817      0.002597
     -4.49804     11.69098     -2.16179         0.015875      0.028348      0.025252
      2.24873     11.69098     -2.16179        -0.003793     -0.000080      0.005721
     -1.12466      5.84811     -2.16179        -0.002227      0.000179      0.005929
      5.62694      5.84532     -6.83622         0.005106      0.003137     -0.000719
      2.25356      7.79295      2.16179        -0.006300     -0.017362     -0.010237
      2.25356     11.68819     -6.83622         0.001767     -0.003653     -0.003767
     -1.11982      5.84532     -6.83622        -0.000700      0.000831     -0.003818
      5.62694      9.73567     -2.16179        -0.036744     -0.002108      0.020400
      2.25356      3.89280     -2.16179         0.001474      0.005876      0.008098
      2.25356      7.78804    -11.15980        -0.000446      0.005190      0.004590
     -1.11982      9.73567     -2.16179         0.004618     -0.001703      0.005634
      0.95662      5.56525      4.51412         0.058074     -0.175149     -0.538753
      4.33000      3.60454     -4.49900         0.016786      0.029263      0.000409
     -2.41676      3.60454     -4.49900         0.012194      0.027749      0.000261
      0.95662      9.44741     -4.49900         0.013825      0.023869     -0.000220
      4.83352      7.79049     -4.49900        -0.017137     -0.003367     -0.005231
      1.46014      1.94762     -4.49900        -0.032840      0.012138     -0.005017
      1.46014      5.84287    -13.49701        -0.027182      0.002221      0.000622
     -1.91324      7.79049     -4.49900        -0.040380     -0.001715     -0.005253
     -5.79015      6.13358     -4.49900         0.025223      0.011015     -0.004776
     -2.41676     11.97645     -4.49900         0.026449     -0.025585     -0.005113
     -2.41676      8.08120      4.49900         0.011520     -0.025484     -0.005268
      0.95662      6.13358     -4.49900         0.012716     -0.023701      0.000252
     -3.37338      5.84287      0.00000        -0.000934      0.000911     -0.000459
      0.00000      3.89525     -8.99801        -0.000198     -0.000159     -0.000249
      0.00000      0.00000      0.00000         0.001211     -0.002247     -0.004515
      3.37338      5.84287      0.00000         0.001417      0.000805     -0.002179
     -0.00000      3.89525      0.03325        -0.000908     -0.001209     -0.006150
      3.37338      9.73812      0.03325         0.001339      0.000850     -0.003784
     -3.37338      9.73812      0.03325        -0.002259      0.000782     -0.006361
      0.00000      7.79050     -8.96476         0.000107     -0.000091     -0.002664
     -0.00000     11.68574     -9.03126         0.001011      0.003127     -0.000244
     -3.37338      5.84287     -9.03126        -0.000154     -0.002282     -0.000557
      3.37338      5.84287     -9.03126         0.000160     -0.000520      0.002344
      0.00000      7.79049     -0.03325        -0.000597      0.001863      0.000969
 -----------------------------------------------------------------------------------
    total drift:                               -0.000956     -0.009810     -0.009650
```

## Frequencies at the wave vectors that the supercell holds, in THz

(0.500, 0.000, 0.500): 1.60 2.10 2.29 2.53 2.60 2.66 2.69 2.73 2.95 3.04 3.22 3.35 3.42 3.65 3.70 3.85 4.31 4.60 4.89 5.15 5.21 5.55 5.69 5.78 6.17 6.33 6.50 6.70 6.72 7.46 7.48 7.78 7.84 7.97 8.18 8.49 8.98 9.13 9.53 9.82 10.08 10.52 10.58 11.13 11.23 11.32 11.40 12.57 12.86 13.85 13.87 14.01 14.13 14.93 16.48 16.49 18.92 19.29 19.51 19.72 19.87 21.09 21.31

Further known sources of error: the electrons' incomplete convergence; the phonons' missing dipole–dipole term; the form of the fit or interpolation.
